# Searches of neighbouring compositions: SiMo3H22

DFT here is VASP in r²SCAN+rVV10. “The potential” is a learned interatomic potential.

SiMoH10, as DFT relaxed it:
P1; a 4.415, b 4.415, c 26.954, α 90.0, β 89.9, γ 90.0
Si 0.871 0.620 0.426
Si 0.369 0.620 0.583
Si 0.370 0.120 0.426
Si 0.869 0.119 0.583
Mo 0.370 0.620 0.473
Mo 0.870 0.619 0.537
Mo 0.870 0.120 0.473
Mo 0.369 0.120 0.537
H 0.313 0.568 0.967
H 0.814 0.674 0.216
H 0.370 0.620 0.639
H 0.810 0.680 0.703
H 0.312 0.569 0.142
H 0.930 0.059 0.135
H 0.871 0.620 0.371
H 0.929 0.564 0.707
H 0.814 0.176 0.954
H 0.922 0.569 0.228
H 0.814 0.569 0.868
H 0.926 0.069 0.300
H 0.875 0.618 0.600
H 0.923 0.068 0.792
H 0.915 0.678 0.053
H 0.812 0.563 0.042
H 0.374 0.622 0.409
H 0.313 0.568 0.792
H 0.918 0.677 0.880
H 0.311 0.565 0.309
H 0.914 0.068 0.967
H 0.312 0.067 0.217
H 0.868 0.119 0.639
H 0.428 0.180 0.703
H 0.808 0.174 0.135
H 0.419 0.670 0.128
H 0.371 0.121 0.371
H 0.307 0.063 0.706
H 0.414 0.676 0.954
H 0.426 0.174 0.227
H 0.418 0.068 0.868
H 0.426 0.674 0.299
H 0.366 0.123 0.600
H 0.426 0.679 0.783
H 0.312 0.177 0.054
H 0.412 0.066 0.041
H 0.871 0.120 0.409
H 0.808 0.180 0.783
H 0.314 0.177 0.880
H 0.810 0.177 0.309
Si has 1 H at 1.48 Å; Mo has 1 H at 1.71 Å; H–H contacts of 0.74 Å; Mo–Mo contacts of 2.81 Å.

The relaxation of SiMoH10 on the coarser k-mesh, printed by the script:
step   energy/eV  volume/Å³  force/(eV/Å)  pressure/GPa  cycles
   1  -279.21937     541.94         0.229          0.25      12
   2  -279.21635    534.122         0.238         0.437      10
   3  -279.23449    538.019        0.0837         0.079      21
   4  -279.24163    534.218        0.0299        -0.075       9
   5  -279.23816    530.424        0.0602        -0.238       9
   6  -279.24279    530.743        0.0185        -0.177       9
   7  -279.24051    535.841        0.0426        -0.364      25
   8  -279.24168    535.672        0.0269        -0.235       9
   9  -279.24026    537.488        0.0446        -0.205      11
  10  -279.24243    535.205        0.0076        -0.237      11
  11  -279.52915    535.205        0.1462        -0.359      12
  12  -279.53289    527.574        0.1444         -0.18       9
  13  -279.54157    525.297        0.0377        -0.171      11

VASP's OSZICAR for SiMoH10, on the final 8×8×2 k-mesh:
       N       E                     dE             d eps       ncg     rms          rms(c)
DAV:   1    -0.279632133994E+03   -0.27963E+03   -0.19864E+00 17144   0.773E+00    0.297E+00
DAV:   2    -0.279577969750E+03    0.54164E-01   -0.39686E-01 21962   0.409E+00    0.234E+00
DAV:   3    -0.279575072682E+03    0.28971E-02   -0.80478E-02 22816   0.284E+00    0.191E+00
DAV:   4    -0.279559502055E+03    0.15571E-01   -0.45144E-02 23556   0.234E+00    0.944E-01
DAV:   5    -0.279549117564E+03    0.10384E-01   -0.20356E-02 23728   0.126E+00    0.245E-01
DAV:   6    -0.279549571880E+03   -0.45432E-03   -0.78017E-03 20928   0.479E-01    0.188E-01
DAV:   7    -0.279549188002E+03    0.38388E-03   -0.83232E-04 23328   0.233E-01    0.147E-01
DAV:   8    -0.279549023906E+03    0.16410E-03   -0.17439E-04 22864   0.910E-02    0.590E-02
DAV:   9    -0.279548922002E+03    0.10190E-03   -0.61569E-05 19432   0.537E-02    0.263E-02
DAV:  10    -0.279548847047E+03    0.74955E-04   -0.59448E-05 18488   0.527E-02    0.186E-02
DAV:  11    -0.279548847317E+03   -0.26953E-06   -0.10191E-04 16776   0.289E-02
   1 F= -.27954885E+03 E0= -.27954144E+03  d E =-.148103E-01

SiMo2H16, as DFT relaxed it:
P1; a 3.148, b 3.149, c 45.451, α 90.1, β 91.1, γ 90.0
Si 0.927 0.077 0.421
Si 0.473 0.581 0.582
Mo 0.945 0.079 0.485
Mo 0.965 0.080 0.554
Mo 0.455 0.580 0.518
Mo 0.435 0.578 0.449
H 0.481 0.665 0.246
H 0.681 0.549 0.017
H 0.006 0.004 0.192
H 0.588 0.667 0.714
H 0.159 0.186 0.858
H 0.073 0.185 0.963
H 0.072 0.038 0.869
H 0.500 0.517 0.703
H 0.188 0.052 0.974
H 0.558 0.675 0.028
H 0.336 0.500 0.239
H 0.862 0.168 0.185
H 0.975 0.078 0.592
H 0.423 0.578 0.410
H 0.337 0.501 0.343
H 0.055 0.013 0.662
H 0.830 0.164 0.292
H 0.153 0.029 0.081
H 0.559 0.677 0.137
H 0.119 0.170 0.754
H 0.537 0.542 0.806
H 0.577 0.690 0.922
H 0.649 0.676 0.817
H 0.017 0.035 0.766
H 0.665 0.542 0.911
H 0.030 0.175 0.072
H 0.974 0.998 0.298
H 0.419 0.519 0.130
H 0.956 0.163 0.651
H 0.478 0.657 0.350
H 0.918 0.077 0.388
H 0.482 0.582 0.615
Si has 1 H at 1.48 Å; Mo has 0 or 1 H at 1.74 Å; H–H contacts of 0.74 Å; Mo–Mo contacts of 2.70–2.76 Å.

The relaxation of SiMo2H16 on the coarser k-mesh, printed by the script:
step   energy/eV  volume/Å³  force/(eV/Å)  pressure/GPa  cycles
   1   -233.4738    449.952        0.4829         0.235      55
   2  -233.47049    442.195        0.5739         0.424      14
   3  -233.49776    451.965        0.1222        -0.338      13
   4  -233.50245    443.996        0.2848        -0.266      13
   5  -233.50776    435.407         0.301        -0.065      12
   6  -233.51063    435.165        0.2036         -0.05      12
   7  -233.51577    433.882        0.0513        -0.054      11
   8  -233.51675      437.5        0.0418        -0.222      12
   9  -233.51756    438.481        0.0265        -0.248      13
  10  -233.51864    436.972        0.0238        -0.169      12
  11   -233.6398    436.972        1.0001        -0.094      32
  12   -233.6288    429.681        0.9986         0.254      15
  13  -233.68846    440.676         0.431        -0.093      13
  14  -233.70494    440.937        0.0366        -0.249      12
  15  -233.70077    443.334        0.1169        -0.258      12
  16  -233.70401     445.49        0.0382        -0.256      13
  17   -233.7025    449.514        0.0479        -0.243      12
  18  -233.70371    449.078        0.0102        -0.264      12
  19  -233.70329    450.414        0.0134        -0.286      12

VASP's OSZICAR for SiMo2H16, on the final 7×7×1 k-mesh:
       N       E                     dE             d eps       ncg     rms          rms(c)
DAV:   1    -0.238859115875E+03   -0.23886E+03   -0.18154E+00  6904   0.249E+01    0.955E+00
DAV:   2    -0.311721538293E+03   -0.72862E+02   -0.32740E+01  8428   0.494E+01    0.371E+01
DAV:   3    -0.231468840802E+03    0.80253E+02   -0.11354E+02  8228   0.291E+01    0.588E+00
DAV:   4    -0.234026984975E+03   -0.25581E+01   -0.16662E+01  6848   0.123E+01    0.314E+00
DAV:   5    -0.234007973805E+03    0.19011E-01   -0.10426E+00  7072   0.443E+00    0.238E+00
DAV:   6    -0.233898437124E+03    0.10954E+00   -0.74111E-02  7432   0.218E+00    0.162E+00
DAV:   7    -0.233786519836E+03    0.11192E+00   -0.42611E-02  7624   0.194E+00    0.105E+00
DAV:   8    -0.233723369514E+03    0.63150E-01   -0.30746E-02  7424   0.191E+00    0.500E-01
DAV:   9    -0.233713965424E+03    0.94041E-02   -0.20754E-02  6928   0.810E-01    0.316E-01
DAV:  10    -0.233708455284E+03    0.55101E-02   -0.42107E-03  6888   0.549E-01    0.200E-01
DAV:  11    -0.233704843194E+03    0.36121E-02   -0.20746E-03  7488   0.591E-01    0.136E-01
DAV:  12    -0.233703745208E+03    0.10980E-02   -0.38018E-03  6808   0.456E-01    0.755E-02
DAV:  13    -0.233703669364E+03    0.75844E-04   -0.28292E-03  6504   0.210E-01    0.532E-02
DAV:  14    -0.233703485730E+03    0.18363E-03   -0.18407E-04  6720   0.104E-01    0.337E-02
DAV:  15    -0.233703371892E+03    0.11384E-03   -0.21617E-04  5792   0.981E-02    0.176E-02
DAV:  16    -0.233703301413E+03    0.70479E-04   -0.13007E-04  6168   0.813E-02    0.146E-02
DAV:  17    -0.233703300292E+03    0.11208E-05   -0.19760E-04  4840   0.483E-02    0.140E-02
DAV:  18    -0.233703306507E+03   -0.62149E-05   -0.87219E-05  4776   0.236E-02
   1 F= -.23370331E+03 E0= -.23370331E+03  d E =-.189391E-06

Si3Mo5, as DFT relaxed it:
I4/mcm; a 9.628, b 9.628, c 4.885, α 90.0, β 90.0, γ 90.0
Si 8h 0.167 0.333 0.000
Si 4a 0.000 0.000 0.250
Mo 16k 0.724 0.423 0.000
Mo 4b 0.000 0.500 0.250
Si has 10 neighbours at 2.44–2.80 Å; Mo has 14 or 15 neighbours at 2.44–3.22 Å.

The relaxation of Si3Mo5 on the coarser k-mesh, printed by the script:
step   energy/eV  volume/Å³  force/(eV/Å)  pressure/GPa  cycles
   1   -325.1721    227.941        0.2167        -1.767      12
   2  -325.18988    226.279        0.0081         0.171      12
   3  -325.19014    226.418        0.0018        -0.037      14

VASP's OSZICAR for Si3Mo5, on the final 8×5×5 k-mesh:
       N       E                     dE             d eps       ncg     rms          rms(c)
DAV:   1    -0.328258371740E+03   -0.32826E+03   -0.11545E+01 19736   0.264E+01    0.887E+00
DAV:   2    -0.330328811119E+03   -0.20704E+01   -0.35908E+01 20416   0.282E+01    0.134E+01
DAV:   3    -0.324506162908E+03    0.58226E+01   -0.18629E+01 20848   0.211E+01    0.302E+00
DAV:   4    -0.325213297581E+03   -0.70713E+00   -0.28958E+00 17504   0.569E+00    0.186E+00
DAV:   5    -0.325217748298E+03   -0.44507E-02   -0.31026E-01 20336   0.244E+00    0.146E+00
DAV:   6    -0.325218773734E+03   -0.10254E-02   -0.56581E-02 19816   0.167E+00    0.491E-01
DAV:   7    -0.325217070149E+03    0.17036E-02   -0.13026E-02 20040   0.912E-01    0.164E-01
DAV:   8    -0.325216857401E+03    0.21275E-03   -0.18800E-03 19664   0.220E-01    0.824E-02
DAV:   9    -0.325216808810E+03    0.48591E-04   -0.65225E-04 19904   0.147E-01    0.270E-02
DAV:  10    -0.325216826666E+03   -0.17856E-04   -0.70917E-05 19808   0.529E-02    0.162E-02
DAV:  11    -0.325216825801E+03    0.86451E-06   -0.33916E-06 10144   0.145E-02
   1 F= -.32521683E+03 E0= -.32520070E+03  d E =-.322423E-01

Si2Mo, as DFT relaxed it:
I4/mmm; a 3.196, b 3.196, c 7.813, α 90.0, β 90.0, γ 90.0
Si 4e 0.000 0.000 0.665
Mo 2a 0.000 0.000 0.000
Si has 6 neighbours at 2.58–2.62 Å; Mo has 14 neighbours at 2.60–3.20 Å.

The relaxation of Si2Mo on the coarser k-mesh, printed by the script:
step  energy/eV  volume/Å³  force/(eV/Å)  pressure/GPa  cycles
   1  -45.51987     39.778        0.0387         0.997       8
   2  -45.52408     39.906        0.0032         0.039      10

VASP's OSZICAR for Si2Mo, on the final 11×11×9 k-mesh:
       N       E                     dE             d eps       ncg     rms          rms(c)
DAV:   1    -0.455191094868E+02   -0.45519E+02   -0.53721E-01 16688   0.698E+00    0.217E+00
DAV:   2    -0.455173781181E+02    0.17314E-02   -0.23855E-02 21304   0.167E+00    0.155E+00
DAV:   3    -0.455168836842E+02    0.49443E-03   -0.38258E-03 16880   0.411E-01    0.589E-01
DAV:   4    -0.455168217637E+02    0.61921E-04   -0.12187E-03 23752   0.390E-01    0.628E-02
DAV:   5    -0.455168116669E+02    0.10097E-04   -0.11499E-04 22032   0.146E-01    0.438E-02
DAV:   6    -0.455168110785E+02    0.58840E-06   -0.15751E-05 17048   0.276E-02    0.187E-02
DAV:   7    -0.455168139176E+02   -0.28392E-05   -0.10827E-06 15256   0.681E-03    0.293E-03
DAV:   8    -0.455168138972E+02    0.20423E-07   -0.33636E-07 10992   0.423E-03
   1 F= -.45516814E+02 E0= -.45515907E+02  d E =-.181392E-02

H, as DFT relaxed it:
I4/mmm; a 3.337, b 3.337, c 4.481, α 90.0, β 90.0, γ 90.0
H 4e 0.000 0.000 0.917
H–H contacts of 0.74 Å.

The relaxation of H on the coarser k-mesh, printed by the script:
step  energy/eV  volume/Å³  force/(eV/Å)  pressure/GPa  cycles
   1   -6.82535      23.56        0.0418        -0.071       6
   2   -6.82517     23.091        0.0496        -0.036       6
   3   -6.82555     24.623        0.0082        -0.163       8
   4   -6.82559     25.058        0.0033        -0.183      10
   5   -6.82563     25.383        0.0002        -0.197       8
   6   -6.82574     25.602        0.0082        -0.185       7
   7   -6.82579     25.501             0          -0.2       7
   8   -6.82585     25.142        0.0129        -0.216       7
   9   -6.82586     24.956        0.0004         -0.19       6

VASP's OSZICAR for H, on the final 12×12×14 k-mesh:
       N       E                     dE             d eps       ncg     rms          rms(c)
DAV:   1    -0.682567062122E+01   -0.68257E+01   -0.37428E-02 14716   0.824E-01    0.790E-02
DAV:   2    -0.682577607924E+01   -0.10546E-03   -0.33707E-04 18918   0.681E-02    0.543E-02
DAV:   3    -0.682588349948E+01   -0.10742E-03   -0.19390E-04 15118   0.629E-02    0.107E-02
DAV:   4    -0.682587500511E+01    0.84944E-05   -0.16418E-05 15070   0.179E-02    0.649E-03
DAV:   5    -0.682587942151E+01   -0.44164E-05   -0.47685E-06 16522   0.105E-02    0.102E-03
DAV:   6    -0.682587900385E+01    0.41766E-06   -0.10377E-07 16858   0.145E-03
   1 F= -.68258790E+01 E0= -.68258790E+01  d E =-.757493E-16

The lowest states of the two searches for SiMo2H16, in the potential:
group  atoms  Å³/atom  meV/atom
P1        38    11.84       0.0
P1        38    11.96      16.1
P1        38    11.09      18.3
P1        38    10.98      18.6
P1        38    11.34      21.9
P1        38    11.87      22.4
P1        38    12.49      24.2
P1        38    12.03      36.7
P1        38    12.41      36.9
P1        38    12.83      37.4
P1        38    12.33      37.4
P1        38    12.35      41.5

The lowest of them:
P1; a 3.143, b 3.144, c 45.553, α 90.0, β 88.6, γ 90.0
Si 0.077 0.923 0.421
Si 0.521 0.422 0.581
Mo 0.055 0.923 0.484
Mo 0.030 0.922 0.554
Mo 0.543 0.422 0.518
Mo 0.568 0.423 0.448
H 0.559 0.340 0.245
H 0.295 0.426 0.017
H 0.052 0.018 0.193
H 0.402 0.343 0.713
H 0.823 0.815 0.859
H 0.917 0.787 0.964
H 0.926 0.953 0.870
H 0.494 0.491 0.702
H 0.795 0.926 0.975
H 0.418 0.300 0.028
H 0.704 0.506 0.239
H 0.196 0.858 0.187
H 0.017 0.923 0.592
H 0.581 0.423 0.410
H 0.675 0.497 0.342
H 0.935 0.991 0.662
H 0.192 0.840 0.291
H 0.800 0.963 0.081
H 0.466 0.340 0.139
H 0.862 0.836 0.754
H 0.449 0.463 0.806
H 0.407 0.298 0.922
H 0.333 0.330 0.817
H 0.969 0.969 0.765
H 0.305 0.443 0.912
H 0.932 0.818 0.072
H 0.052 0.004 0.298
H 0.612 0.489 0.131
H 0.047 0.843 0.651
H 0.534 0.340 0.350
H 0.089 0.923 0.388
H 0.509 0.422 0.614
Si has 1 H at 1.48 Å; Mo has 0 or 1 H at 1.73 Å; H–H contacts of 0.74 Å; Mo–Mo contacts of 2.70–2.76 Å.

The lowest states of the two searches for SiMoH10, in the potential:
group  atoms  Å³/atom  meV/atom
P1        48    11.29       0.0
P1        24    11.30       0.4
P1        24    11.19      26.9
P1        48    11.64      35.2
P1        48    12.70      35.9
P1        48    12.15      38.0
P1        48    13.28      57.4
P1        48    13.37      57.5
P1        48    12.76      57.8
P1        48    12.77      57.8
P1        48    12.63      58.1
P1        48    13.65      60.2

The lowest of them:
P1; a 4.413, b 4.413, c 27.832, α 89.9, β 89.9, γ 90.0
Si 0.380 0.129 0.571
Si 0.381 0.630 0.420
Si 0.880 0.629 0.571
Si 0.881 0.130 0.420
Mo 0.380 0.629 0.526
Mo 0.380 0.130 0.464
Mo 0.880 0.129 0.526
Mo 0.880 0.630 0.464
H 0.431 0.687 0.033
H 0.326 0.185 0.785
H 0.381 0.630 0.366
H 0.322 0.191 0.298
H 0.433 0.690 0.860
H 0.942 0.069 0.866
H 0.379 0.128 0.624
H 0.437 0.071 0.294
H 0.820 0.185 0.045
H 0.434 0.075 0.774
H 0.433 0.185 0.131
H 0.931 0.073 0.699
H 0.381 0.130 0.403
H 0.930 0.076 0.208
H 0.318 0.089 0.948
H 0.436 0.190 0.958
H 0.379 0.629 0.588
H 0.429 0.688 0.207
H 0.322 0.082 0.119
H 0.434 0.688 0.690
H 0.932 0.088 0.033
H 0.933 0.689 0.784
H 0.881 0.131 0.366
H 0.821 0.572 0.298
H 0.829 0.193 0.865
H 0.332 0.580 0.872
H 0.879 0.629 0.624
H 0.937 0.693 0.295
H 0.322 0.585 0.045
H 0.827 0.571 0.775
H 0.933 0.579 0.131
H 0.325 0.575 0.700
H 0.881 0.630 0.403
H 0.317 0.573 0.215
H 0.820 0.692 0.946
H 0.933 0.593 0.958
H 0.880 0.128 0.588
H 0.817 0.192 0.215
H 0.823 0.683 0.119
H 0.824 0.189 0.690
Si has 1 H at 1.48 Å; Mo has 1 H at 1.71 Å; H–H contacts of 0.74 Å; Mo–Mo contacts of 2.80 Å.

The lowest states of the two searches for Si2Mo3H26, in the potential:
group  atoms  Å³/atom  meV/atom
P1        62    11.59       0.0
P1        62    12.31      12.2
P1        62    11.61      12.2
P1        62    11.52      12.3
P1        62    11.49      12.8
P1        62    11.52      20.4
P1        62    13.62      29.6
P1        62    13.32      30.4
P1        62    13.53      30.6
P1        62    13.59      30.9
P1        62    13.29      31.4
P1        62    13.43      31.8

The lowest of them:
P1; a 4.446, b 4.446, c 36.485, α 86.6, β 86.7, γ 90.0
Si 0.313 0.054 0.896
Si 0.739 0.478 0.053
Si 0.813 0.554 0.896
Si 0.239 0.978 0.053
Mo 0.776 0.516 0.975
Mo 0.297 0.538 0.930
Mo 0.755 0.994 0.019
Mo 0.276 0.016 0.975
Mo 0.797 0.038 0.930
Mo 0.255 0.494 0.019
H 0.720 0.458 0.094
H 0.332 0.075 0.856
H 0.644 0.994 0.144
H 0.832 0.574 0.856
H 0.618 0.356 0.208
H 0.305 0.646 0.797
H 0.408 0.546 0.807
H 0.725 0.465 0.215
H 0.733 0.971 0.067
H 0.751 0.876 0.151
H 0.524 0.872 0.403
H 0.328 0.171 0.744
H 0.669 0.310 0.338
H 0.539 0.673 0.546
H 0.458 0.596 0.679
H 0.584 0.228 0.469
H 0.391 0.226 0.614
H 0.592 0.945 0.273
H 0.499 0.135 0.603
H 0.692 0.833 0.282
H 0.362 0.698 0.668
H 0.478 0.320 0.480
H 0.557 0.406 0.348
H 0.435 0.776 0.537
H 0.626 0.768 0.413
H 0.438 0.078 0.733
H 0.220 0.958 0.094
H 0.319 0.562 0.883
H 0.256 0.496 0.145
H 0.819 0.061 0.883
H 0.228 0.850 0.210
H 0.805 0.052 0.797
H 0.910 0.143 0.807
H 0.112 0.968 0.213
H 0.233 0.471 0.067
H 0.142 0.376 0.150
H 0.025 0.276 0.403
H 0.829 0.573 0.744
H 0.169 0.914 0.338
H 0.038 0.268 0.547
H 0.959 0.193 0.679
H 0.086 0.827 0.470
H 0.891 0.628 0.613
H 0.195 0.441 0.280
H 0.999 0.733 0.603
H 0.084 0.324 0.276
H 0.861 0.103 0.668
H 0.977 0.720 0.480
H 0.057 0.806 0.347
H 0.938 0.181 0.536
H 0.124 0.365 0.414
H 0.938 0.673 0.733
Si has 1 H at 1.48 Å; Mo has 0 or 1 H at 1.73 Å; H–H contacts of 0.74 Å; Mo–Mo contacts of 2.75 Å.

The lowest states of the two searches for Si2MoH14, in the potential:
group  atoms  Å³/atom  meV/atom
P1        34    11.53       0.0
P1        34    12.11      26.3
P1        34    11.51      31.1
P1        34    11.51      31.7
P1        34    11.61      34.9
P1        34    12.17      42.9
P1        34    10.28      50.1
P1        34    10.53      51.0
P1        34    12.42      53.2
P1        34    10.45      55.8
P1        34    10.11      58.1
P1        34    10.81      59.6

The lowest of them:
P1; a 3.100, b 3.100, c 40.834, α 91.9, β 92.0, γ 90.0
Si 0.837 0.956 0.511
Si 0.088 0.227 0.982
Si 0.808 0.927 0.445
Si 0.059 0.198 0.916
Mo 0.323 0.442 0.480
Mo 0.574 0.713 0.950
H 0.299 0.429 0.238
H 0.691 0.820 0.296
H 0.334 0.459 0.355
H 0.582 0.719 0.825
H 0.042 0.182 0.879
H 0.925 0.064 0.767
H 0.822 0.951 0.309
H 0.178 0.306 0.250
H 0.213 0.337 0.367
H 0.791 0.911 0.409
H 0.460 0.600 0.837
H 0.059 0.194 0.779
H 0.105 0.243 0.018
H 0.342 0.460 0.522
H 0.854 0.972 0.547
H 0.593 0.731 0.992
H 0.567 0.705 0.072
H 0.230 0.360 0.129
H 0.784 0.917 0.191
H 0.456 0.567 0.591
H 0.404 0.531 0.720
H 0.997 0.108 0.661
H 0.647 0.780 0.180
H 0.089 0.222 0.119
H 0.696 0.834 0.061
H 0.864 0.974 0.649
H 0.525 0.650 0.708
H 0.330 0.439 0.602
Si has 1 H at 1.48 Å; Mo has 1 H at 1.71 Å; H–H contacts of 0.74 Å.

The lowest states of the two searches for Si3Mo2H24, in the potential:
group  atoms  Å³/atom  meV/atom
P1        58    12.90       0.0
P1        58    12.93       4.3
P1        58    12.81       7.0
P1        58    13.47       7.5
P1        58    13.13       8.7
P1        29    13.33       8.9
P1        58    12.35      47.8
P1        58    12.29      48.3
P1        29    11.92      56.1
P1        58    11.70      59.2
P1        58    12.35      59.4
P1        58    12.24      59.4

The lowest of them:
P1; a 4.689, b 6.038, c 28.071, α 84.7, β 89.7, γ 71.1
Si 0.328 0.588 0.776
Si 0.844 0.926 0.842
Si 0.533 0.976 0.920
Si 0.183 0.111 0.789
Si 0.841 0.429 0.841
Si 0.542 0.463 0.922
Mo 0.390 0.287 0.849
Mo 0.977 0.613 0.916
Mo 0.396 0.785 0.850
Mo 0.976 0.112 0.916
H 0.295 0.617 0.490
H 0.389 0.341 0.340
H 0.757 0.819 0.318
H 0.216 0.930 0.369
H 0.232 0.652 0.250
H 0.699 0.782 0.559
H 0.828 0.827 0.555
H 0.284 0.047 0.962
H 0.059 0.825 0.952
H 0.730 0.948 0.052
H 0.425 0.638 0.050
H 0.102 0.952 0.388
H 0.341 0.646 0.231
H 0.570 0.997 0.059
H 0.284 0.609 0.048
H 0.509 0.082 0.191
H 0.863 0.548 0.158
H 0.033 0.675 0.749
H 0.445 0.404 0.599
H 0.662 0.993 0.699
H 0.594 0.117 0.689
H 0.564 0.329 0.584
H 0.780 0.166 0.968
H 0.335 0.724 0.482
H 0.659 0.039 0.462
H 0.666 0.794 0.299
H 0.476 0.404 0.352
H 0.935 0.501 0.408
H 0.927 0.250 0.281
H 0.015 0.244 0.512
H 0.108 0.206 0.534
H 0.281 0.480 0.962
H 0.557 0.543 0.738
H 0.010 0.296 0.070
H 0.200 0.872 0.130
H 0.799 0.539 0.423
H 0.045 0.234 0.263
H 0.002 0.303 0.043
H 0.088 0.934 0.147
H 0.767 0.472 0.156
H 0.594 0.114 0.210
H 0.058 0.163 0.740
H 0.132 0.903 0.631
H 0.934 0.469 0.647
H 0.975 0.512 0.670
H 0.279 0.925 0.633
H 0.803 0.612 0.970
H 0.573 0.104 0.440
Si has 0 to 2 H at 1.48–1.64 Å; Mo has 0 or 3 H at 1.73–1.86 Å; H–H contacts of 0.74 Å; Si–Mo contacts of 2.42–2.51 Å.

The lowest states of the two searches for Si3MoH18, in the potential:
group  atoms  Å³/atom  meV/atom
P1        44    12.19       0.0
P1        44    12.59       5.7
P1        44    12.12       6.2
P1        44    12.41       6.3
P1        44    12.43      12.4
P1        44    13.80      12.7
P1        44    11.39      48.3
P1        44    11.27      48.8
P1        44    11.33      49.2
P1        44    11.86      51.8
P1        44    11.60      52.0
P1        44    12.03      54.0

The lowest of them:
P1; a 3.126, b 6.851, c 25.757, α 91.1, β 92.4, γ 103.2
Si 0.265 0.594 0.039
Si 0.340 0.800 0.955
Si 0.433 0.877 0.112
Si 0.160 0.490 0.885
Si 0.044 0.195 0.977
Si 0.568 0.191 0.050
Mo 0.915 0.900 0.031
Mo 0.680 0.475 0.965
H 0.451 0.634 0.286
H 0.742 0.614 0.760
H 0.998 0.036 0.256
H 0.437 0.958 0.792
H 0.289 0.611 0.413
H 0.563 0.062 0.599
H 0.807 0.346 0.335
H 0.997 0.709 0.653
H 0.043 0.219 0.692
H 0.788 0.379 0.204
H 0.375 0.907 0.905
H 0.533 0.054 0.149
H 0.227 0.484 0.087
H 0.552 0.242 0.930
H 0.641 0.303 0.100
H 0.225 0.649 0.846
H 0.692 0.465 0.196
H 0.898 0.190 0.714
H 0.074 0.841 0.514
H 0.565 0.177 0.464
H 0.728 0.208 0.444
H 0.914 0.818 0.492
H 0.554 0.561 0.743
H 0.334 0.715 0.280
H 0.360 0.050 0.799
H 0.140 0.051 0.233
H 0.613 0.277 0.323
H 0.110 0.678 0.630
H 0.396 0.529 0.421
H 0.711 0.100 0.578
H 0.932 0.895 0.362
H 0.383 0.431 0.554
H 0.249 0.473 0.535
H 0.118 0.962 0.377
H 0.357 0.703 0.147
H 0.053 0.298 0.854
Si has 1 or 2 H at 1.47–2.01 Å; Mo has 0 or 1 H at 1.77 Å; H–H contacts of 0.74 Å; Si–Mo contacts of 2.43–2.46 Å.
